# Thermal expansion and heat capacity: LiScAlPbBr9, polymorph F3

The nominal charges in LiScAlPbBr9 are Li +1, Sc +3, Al +3, Pb +2 and Br -1.

Thermal expansion and heat capacity of polymorph F3, from harmonic phonons in the learned potential
Polymorph F3's values are those of ordering F3-1 (P-1, 26 atoms) alone. It stands for 100% of the weight at 300 K, which is its own and that of any other orderings that weren't calculated and are assigned to it. It is periodic, so disorder among the sites isn't included.
| At 300 K | Value | Error bar | The bar covers |
| --- | --- | --- | --- |
| Volume expansion, first order (10⁻⁶/K) | 144.7 | ±7.7 | supercell, mesh and strain; the potential against DFT |
| Grüneisen parameter, αBV/Cv | 1.37 | ±0.07 | supercell, mesh and strain; the potential against DFT |
| Cp (J/(K mol of atoms)) | 25.23 | ±0.24 | supercell, mesh and strain; the expansion's bar |
| Vibrational entropy (J/(K mol of atoms)) | 43.79 | ±0.25 | supercell, mesh and strain; the potential against DFT |
| Static bulk modulus (GPa) | 12.2 | ±0.2 | supercell, mesh and strain; the potential against DFT |
| Cp (J/(g K)) | 0.326 | ±0.003 | supercell, mesh and strain; the expansion's bar |
| Debye temperature of the hot limit, from the mean square frequency (K) | 319 | not calculated | nothing |

Linear expansion of F3 at 300 K, to first order (10⁻⁶/K)
| Run | Along a | Along b | Along c | Least principal value | Middle | Greatest |
| --- | --- | --- | --- | --- | --- | --- |
| Main | 62.2 | 8.5 | 50.7 | −3.9 | 46.0 | 102.6 |
| Repeated with other settings | 69.4 | 9.0 | 49.3 | −1.7 | 42.4 | 111.5 |

Against temperature
| T (K) | Volume expansion, first order (10⁻⁶/K) | Volume expansion, quasi-harmonic over volume (10⁻⁶/K) | Cp, first order (J/(g K)) | Bulk modulus, quasi-harmonic over volume (GPa) |
| --- | --- | --- | --- | --- |
| 100 | 131.2 | none | 0.242 | none |
| 200 | 142.0 | none | 0.303 | none |
| 300 | 144.7 | none | 0.326 | none |

Sources of the error bar on the first-order volume expansion of F3, added in quadrature
| Source | Arithmetic | Change (10⁻⁶/K) |
| --- | --- | --- |
| supercell, mesh and strain | 152.28 − 144.69 | 7.59 |
| the potential against DFT | 144.69 × (1.02²/1.03 − 1) | 1.46 |

Limits and warnings
No bar covers anharmonicity beyond the quasi-harmonic level or the functional's error. The test against DFT enters only as overall ratios of the forces in a fixed cell, and strains nothing, so the potential's error can be far over these bars, most of all in the bulk modulus.
For F3 the route over volume gave too little to compare with, so the expansion's bar lacks the two theories' difference, which may be its largest part.
With the force constants interpolated between the supercell's own wave vectors, F3 has imaginary modes down to 0.28i THz, which are left out of any sum that meets them. At q = (−8/29, −1/29, −11/29) in the conventional cell's reciprocal axes, interpolation gives 0.28i THz, and a supercell that holds that wave vector gives 0.44 THz. So that mode is an artefact of the interpolation.
In F3 48% of the rms force at 300 K isn't harmonic, so its values at that temperature and above are rough.
For Li in F3 43% of the rms force isn't harmonic at 100 K, so that element's motion is rough from there.
No separate long-range electric term is added to the phonons, so the splitting of longitudinal from transverse optical modes is missing at Γ and rough near it.
Values above room temperature assume that the phase survives.

Wall time and hardware
The relaxation and the phonons at rest, under strain and at each volume, with their tests, in the learned potential, for F3 (26 atoms in the cell): 29 s on one H100 and 20 CPU cores, both shared with up to five other calculations.
